# Tests for magnetic moments: BaSrHgPbO4

The nominal charges in BaSrHgPbO4 are Ba +2, Sr +2, Hg +2, Pb +2 and O -2.

Our DFT code, spin-polarised r²SCAN, polymorph S161, seeded moments: parallel (some lines and columns)
Crystal: 16 atoms, lattice volume = 298.931 Å³
Starting moments: Σ|m| = 16 μB on 16 of 16 sites
SCF iter   1: F=-75082.052117 eV  dr2=2.42e1  M=0.208 μB ∫|m|=2.628 μB
SCF iter   2: F=-75089.468991 eV  dr2=1.27e1  M=0.000 μB ∫|m|=1.976 μB
SCF iter  10: F=-75095.073758 eV  dr2=4.28e-5  M=0.000 μB ∫|m|=0.141 μB
SCF iter  19: F=-75095.074950 eV  dr2=4.90e-11  M=0.000 μB ∫|m|=0.000 μB
SCF converged after 19 iterations
Magnetization: 0.0000 μB (78.0000 up, 78.0000 down)
Absolute magnetization: 0.0000 μB (∫|ρ↑−ρ↓|, with the PAW one-centre terms)
E sigma→0 (E₀):  -75095.074950 eV

Our DFT code, spin-polarised r²SCAN, polymorph S161, seeded moments: opposed 1 (some lines and columns)
Crystal: 16 atoms, lattice volume = 298.931 Å³
Starting moments: Σ|m| = 16 μB on 16 of 16 sites
SCF iter   1: F=-75082.222395 eV  dr2=2.37e1  M=0.000 μB ∫|m|=3.620 μB
SCF iter   2: F=-75090.360682 eV  dr2=1.05e1  M=0.000 μB ∫|m|=2.701 μB
SCF iter  11: F=-75095.074794 eV  dr2=3.83e-5  M=0.000 μB ∫|m|=0.042 μB
SCF iter  20: F=-75095.074950 eV  dr2=8.74e-12  M=0.000 μB ∫|m|=0.000 μB
SCF converged after 20 iterations
Magnetization: 0.0000 μB (78.0000 up, 78.0000 down)
Absolute magnetization: 0.0000 μB (∫|ρ↑−ρ↓|, with the PAW one-centre terms)
E sigma→0 (E₀):  -75095.074950 eV

Our DFT code, spin-polarised r²SCAN, polymorph S161, seeded moments: opposed 2 (some lines and columns)
Crystal: 16 atoms, lattice volume = 298.931 Å³
Starting moments: Σ|m| = 16 μB on 16 of 16 sites
SCF iter   1: F=-75082.493588 eV  dr2=2.35e1  M=0.000 μB ∫|m|=3.079 μB
SCF iter   2: F=-75090.400932 eV  dr2=1.05e1  M=0.000 μB ∫|m|=2.343 μB
SCF iter  11: F=-75095.074760 eV  dr2=2.22e-5  M=0.000 μB ∫|m|=0.051 μB
SCF iter  20: F=-75095.074950 eV  dr2=5.95e-12  M=0.000 μB ∫|m|=0.000 μB
SCF converged after 20 iterations
Magnetization: 0.0000 μB (78.0000 up, 78.0000 down)
Absolute magnetization: 0.0000 μB (∫|ρ↑−ρ↓|, with the PAW one-centre terms)
E sigma→0 (E₀):  -75095.074950 eV

Our DFT code, spin-polarised r²SCAN, polymorph S20, seeded moments: parallel (some lines and columns)
Crystal: 48 atoms, lattice volume = 947.233 Å³
Starting moments: Σ|m| = 48 μB on 48 of 48 sites
SCF iter   1: F=-225249.918521 eV  dr2=7.28e1  M=0.000 μB ∫|m|=7.935 μB
SCF iter   2: F=-225270.660644 eV  dr2=3.52e1  M=0.000 μB ∫|m|=5.830 μB
SCF iter  10: F=-225285.760568 eV  dr2=1.50e-4  M=0.000 μB ∫|m|=0.334 μB
SCF iter  19: F=-225285.762839 eV  dr2=5.93e-11  M=0.000 μB ∫|m|=0.000 μB
SCF converged after 19 iterations
Magnetization: 0.0000 μB (234.0000 up, 234.0000 down)
Absolute magnetization: 0.0001 μB (∫|ρ↑−ρ↓|, with the PAW one-centre terms)
E sigma→0 (E₀):  -225285.762839 eV

Our DFT code, spin-polarised r²SCAN, polymorph S20, seeded moments: opposed 1 (some lines and columns)
Crystal: 48 atoms, lattice volume = 947.233 Å³
Starting moments: Σ|m| = 48 μB on 48 of 48 sites
SCF iter   1: F=-225248.118957 eV  dr2=7.35e1  M=0.000 μB ∫|m|=9.286 μB
SCF iter   2: F=-225270.154633 eV  dr2=3.50e1  M=0.000 μB ∫|m|=7.130 μB
SCF iter  11: F=-225285.762574 eV  dr2=9.73e-5  M=0.000 μB ∫|m|=0.089 μB
SCF iter  20: F=-225285.762839 eV  dr2=5.74e-11  M=0.000 μB ∫|m|=0.000 μB
SCF converged after 20 iterations
Magnetization: 0.0000 μB (234.0000 up, 234.0000 down)
Absolute magnetization: 0.0001 μB (∫|ρ↑−ρ↓|, with the PAW one-centre terms)
E sigma→0 (E₀):  -225285.762839 eV

Our DFT code, spin-polarised r²SCAN, polymorph S20, seeded moments: opposed 2 (some lines and columns)
Crystal: 48 atoms, lattice volume = 947.233 Å³
Starting moments: Σ|m| = 48 μB on 48 of 48 sites
SCF iter   1: F=-225248.143025 eV  dr2=7.36e1  M=0.000 μB ∫|m|=8.799 μB
SCF iter   2: F=-225270.161935 eV  dr2=3.51e1  M=0.000 μB ∫|m|=6.738 μB
SCF iter  11: F=-225285.762583 eV  dr2=9.22e-5  M=0.000 μB ∫|m|=0.086 μB
SCF iter  20: F=-225285.762839 eV  dr2=6.10e-11  M=0.000 μB ∫|m|=0.000 μB
SCF converged after 20 iterations
Magnetization: 0.0000 μB (234.0000 up, 234.0000 down)
Absolute magnetization: 0.0001 μB (∫|ρ↑−ρ↓|, with the PAW one-centre terms)
E sigma→0 (E₀):  -225285.762839 eV

Our DFT code, spin-polarised r²SCAN, polymorph S21 (state S4), seeded moments: parallel (some lines and columns)
Crystal: 64 atoms, lattice volume = 1265.528 Å³
Starting moments: Σ|m| = 64 μB on 64 of 64 sites
SCF iter   1: F=-300334.000641 eV  dr2=9.63e1  M=0.000 μB ∫|m|=10.568 μB
SCF iter   2: F=-300361.177157 eV  dr2=4.67e1  M=0.000 μB ∫|m|=7.776 μB
SCF iter  10: F=-300381.085256 eV  dr2=2.16e-4  M=0.000 μB ∫|m|=0.468 μB
SCF iter  19: F=-300381.088589 eV  dr2=1.01e-10  M=0.000 μB ∫|m|=0.000 μB
SCF converged after 19 iterations
Magnetization: 0.0000 μB (312.0000 up, 312.0000 down)
Absolute magnetization: 0.0001 μB (∫|ρ↑−ρ↓|, with the PAW one-centre terms)
E sigma→0 (E₀):  -300381.088589 eV

Our DFT code, spin-polarised r²SCAN, polymorph S21 (state S4), seeded moments: opposed 1 (some lines and columns)
Crystal: 64 atoms, lattice volume = 1265.528 Å³
Starting moments: Σ|m| = 64 μB on 64 of 64 sites
SCF iter   1: F=-300331.398144 eV  dr2=9.74e1  M=0.000 μB ∫|m|=12.624 μB
SCF iter   2: F=-300360.438704 eV  dr2=4.66e1  M=0.000 μB ∫|m|=9.623 μB
SCF iter  11: F=-300381.088218 eV  dr2=1.01e-4  M=0.000 μB ∫|m|=0.126 μB
SCF iter  20: F=-300381.088589 eV  dr2=7.54e-11  M=0.000 μB ∫|m|=0.000 μB
SCF converged after 20 iterations
Magnetization: 0.0000 μB (312.0000 up, 312.0000 down)
Absolute magnetization: 0.0001 μB (∫|ρ↑−ρ↓|, with the PAW one-centre terms)
E sigma→0 (E₀):  -300381.088589 eV

Our DFT code, spin-polarised r²SCAN, polymorph S21 (state S4), seeded moments: opposed 2 (some lines and columns)
Crystal: 64 atoms, lattice volume = 1265.528 Å³
Starting moments: Σ|m| = 64 μB on 64 of 64 sites
SCF iter   1: F=-300331.840134 eV  dr2=9.71e1  M=0.000 μB ∫|m|=11.644 μB
SCF iter   2: F=-300360.634132 eV  dr2=4.65e1  M=0.000 μB ∫|m|=8.965 μB
SCF iter  11: F=-300381.088241 eV  dr2=1.29e-4  M=0.000 μB ∫|m|=0.119 μB
SCF iter  20: F=-300381.088589 eV  dr2=7.98e-11  M=0.000 μB ∫|m|=0.000 μB
SCF converged after 20 iterations
Magnetization: 0.0000 μB (312.0000 up, 312.0000 down)
Absolute magnetization: 0.0001 μB (∫|ρ↑−ρ↓|, with the PAW one-centre terms)
E sigma→0 (E₀):  -300381.088589 eV

Our DFT code, spin-polarised r²SCAN, polymorph S28, seeded moments: parallel (some lines and columns)
Crystal: 64 atoms, lattice volume = 1266.222 Å³
Starting moments: Σ|m| = 64 μB on 64 of 64 sites
SCF iter   1: F=-300333.250262 eV  dr2=9.70e1  M=0.000 μB ∫|m|=10.592 μB
SCF iter   2: F=-300360.953781 eV  dr2=4.68e1  M=0.000 μB ∫|m|=7.785 μB
SCF iter  10: F=-300380.973759 eV  dr2=2.21e-4  M=0.000 μB ∫|m|=0.471 μB
SCF iter  19: F=-300380.977138 eV  dr2=1.14e-10  M=0.000 μB ∫|m|=0.000 μB
SCF converged after 19 iterations
Magnetization: 0.0000 μB (312.0000 up, 312.0000 down)
Absolute magnetization: 0.0001 μB (∫|ρ↑−ρ↓|, with the PAW one-centre terms)
E sigma→0 (E₀):  -300380.977138 eV

Our DFT code, spin-polarised r²SCAN, polymorph S28, seeded moments: opposed 1 (some lines and columns)
Crystal: 64 atoms, lattice volume = 1266.222 Å³
Starting moments: Σ|m| = 64 μB on 64 of 64 sites
SCF iter   1: F=-300330.985337 eV  dr2=9.78e1  M=0.000 μB ∫|m|=12.009 μB
SCF iter   2: F=-300360.318184 eV  dr2=4.66e1  M=0.000 μB ∫|m|=9.186 μB
SCF iter  11: F=-300380.976805 eV  dr2=1.09e-4  M=0.000 μB ∫|m|=0.118 μB
SCF iter  20: F=-300380.977138 eV  dr2=7.94e-11  M=0.000 μB ∫|m|=0.000 μB
SCF converged after 20 iterations
Magnetization: 0.0000 μB (312.0000 up, 312.0000 down)
Absolute magnetization: 0.0001 μB (∫|ρ↑−ρ↓|, with the PAW one-centre terms)
E sigma→0 (E₀):  -300380.977138 eV

Our DFT code, spin-polarised r²SCAN, polymorph S28, seeded moments: opposed 2 (some lines and columns)
Crystal: 64 atoms, lattice volume = 1266.222 Å³
Starting moments: Σ|m| = 64 μB on 64 of 64 sites
SCF iter   1: F=-300331.024241 eV  dr2=9.79e1  M=0.000 μB ∫|m|=11.618 μB
SCF iter   2: F=-300360.347438 eV  dr2=4.66e1  M=0.000 μB ∫|m|=8.913 μB
SCF iter  11: F=-300380.976803 eV  dr2=1.18e-4  M=0.000 μB ∫|m|=0.115 μB
SCF iter  20: F=-300380.977138 eV  dr2=8.73e-11  M=0.000 μB ∫|m|=0.000 μB
SCF converged after 20 iterations
Magnetization: 0.0000 μB (312.0000 up, 312.0000 down)
Absolute magnetization: 0.0001 μB (∫|ρ↑−ρ↓|, with the PAW one-centre terms)
E sigma→0 (E₀):  -300380.977138 eV

Our DFT code, spin-polarised r²SCAN, polymorph S34, seeded moments: parallel (some lines and columns)
Crystal: 64 atoms, lattice volume = 1265.019 Å³
Starting moments: Σ|m| = 64 μB on 64 of 64 sites
SCF iter   1: F=-300291.880477 eV  dr2=1.39e2  M=3.251 μB ∫|m|=11.335 μB
SCF iter   2: F=-300353.368478 eV  dr2=6.04e1  M=0.000 μB ∫|m|=8.012 μB
SCF iter  11: F=-300380.961466 eV  dr2=1.04e-4  M=0.000 μB ∫|m|=0.372 μB
SCF iter  20: F=-300380.963573 eV  dr2=1.42e-10  M=0.000 μB ∫|m|=0.000 μB
SCF converged after 20 iterations
Magnetization: 0.0000 μB (312.0000 up, 312.0000 down)
Absolute magnetization: 0.0001 μB (∫|ρ↑−ρ↓|, with the PAW one-centre terms)
E sigma→0 (E₀):  -300380.963573 eV

Our DFT code, spin-polarised r²SCAN, polymorph S34, seeded moments: opposed 1 (some lines and columns)
Crystal: 64 atoms, lattice volume = 1265.019 Å³
Starting moments: Σ|m| = 64 μB on 64 of 64 sites
SCF iter   1: F=-300306.960308 eV  dr2=1.23e2  M=-0.729 μB ∫|m|=12.591 μB
SCF iter   2: F=-300354.879212 eV  dr2=5.61e1  M=0.000 μB ∫|m|=9.236 μB
SCF iter  11: F=-300380.961289 eV  dr2=7.91e-5  M=0.000 μB ∫|m|=0.364 μB
SCF iter  21: F=-300380.963573 eV  dr2=2.55e-11  M=0.000 μB ∫|m|=0.000 μB
SCF converged after 21 iterations
Magnetization: 0.0000 μB (312.0000 up, 312.0000 down)
Absolute magnetization: 0.0001 μB (∫|ρ↑−ρ↓|, with the PAW one-centre terms)
E sigma→0 (E₀):  -300380.963573 eV

Our DFT code, spin-polarised r²SCAN, polymorph S34, seeded moments: opposed 2 (some lines and columns)
Crystal: 64 atoms, lattice volume = 1265.019 Å³
Starting moments: Σ|m| = 64 μB on 64 of 64 sites
SCF iter   1: F=-300306.275761 eV  dr2=1.24e2  M=0.384 μB ∫|m|=12.613 μB
SCF iter   2: F=-300353.932327 eV  dr2=5.78e1  M=0.000 μB ∫|m|=9.057 μB
SCF iter  11: F=-300380.961039 eV  dr2=1.02e-4  M=0.000 μB ∫|m|=0.382 μB
SCF iter  21: F=-300380.963573 eV  dr2=3.47e-11  M=0.000 μB ∫|m|=0.000 μB
SCF converged after 21 iterations
Magnetization: 0.0000 μB (312.0000 up, 312.0000 down)
Absolute magnetization: 0.0001 μB (∫|ρ↑−ρ↓|, with the PAW one-centre terms)
E sigma→0 (E₀):  -300380.963573 eV

Our DFT code, spin-polarised r²SCAN, polymorph S40, seeded moments: parallel (some lines and columns)
Crystal: 48 atoms, lattice volume = 947.798 Å³
Starting moments: Σ|m| = 48 μB on 48 of 48 sites
SCF iter   1: F=-225250.655423 eV  dr2=7.19e1  M=0.000 μB ∫|m|=7.928 μB
SCF iter   2: F=-225270.812924 eV  dr2=3.50e1  M=0.000 μB ∫|m|=5.826 μB
SCF iter  10: F=-225285.716659 eV  dr2=1.54e-4  M=0.000 μB ∫|m|=0.345 μB
SCF iter  19: F=-225285.719080 eV  dr2=6.62e-11  M=0.000 μB ∫|m|=0.000 μB
SCF converged after 19 iterations
Magnetization: 0.0000 μB (234.0000 up, 234.0000 down)
Absolute magnetization: 0.0001 μB (∫|ρ↑−ρ↓|, with the PAW one-centre terms)
E sigma→0 (E₀):  -225285.719080 eV

Our DFT code, spin-polarised r²SCAN, polymorph S40, seeded moments: opposed 1 (some lines and columns)
Crystal: 48 atoms, lattice volume = 947.798 Å³
Starting moments: Σ|m| = 48 μB on 48 of 48 sites
SCF iter   1: F=-225249.195964 eV  dr2=7.23e1  M=0.000 μB ∫|m|=9.031 μB
SCF iter   2: F=-225270.319737 eV  dr2=3.48e1  M=0.000 μB ∫|m|=6.971 μB
SCF iter  11: F=-225285.718794 eV  dr2=8.50e-5  M=0.000 μB ∫|m|=0.095 μB
SCF iter  20: F=-225285.719080 eV  dr2=6.38e-11  M=0.000 μB ∫|m|=0.000 μB
SCF converged after 20 iterations
Magnetization: 0.0000 μB (234.0000 up, 234.0000 down)
Absolute magnetization: 0.0001 μB (∫|ρ↑−ρ↓|, with the PAW one-centre terms)
E sigma→0 (E₀):  -225285.719080 eV

Our DFT code, spin-polarised r²SCAN, polymorph S40, seeded moments: opposed 2 (some lines and columns)
Crystal: 48 atoms, lattice volume = 947.798 Å³
Starting moments: Σ|m| = 48 μB on 48 of 48 sites
SCF iter   1: F=-225248.976281 eV  dr2=7.26e1  M=0.000 μB ∫|m|=9.026 μB
SCF iter   2: F=-225270.357624 eV  dr2=3.48e1  M=0.000 μB ∫|m|=6.903 μB
SCF iter  11: F=-225285.718819 eV  dr2=9.34e-5  M=0.000 μB ∫|m|=0.087 μB
SCF iter  20: F=-225285.719080 eV  dr2=6.93e-11  M=0.000 μB ∫|m|=0.000 μB
SCF converged after 20 iterations
Magnetization: 0.0000 μB (234.0000 up, 234.0000 down)
Absolute magnetization: 0.0001 μB (∫|ρ↑−ρ↓|, with the PAW one-centre terms)
E sigma→0 (E₀):  -225285.719080 eV

Our DFT code, spin-polarised r²SCAN, polymorph S51, seeded moments: parallel (some lines and columns)
Crystal: 64 atoms, lattice volume = 1265.231 Å³
Starting moments: Σ|m| = 64 μB on 64 of 64 sites
SCF iter   1: F=-300311.701104 eV  dr2=1.18e2  M=2.059 μB ∫|m|=10.794 μB
SCF iter   2: F=-300356.502936 eV  dr2=5.50e1  M=0.000 μB ∫|m|=7.913 μB
SCF iter  11: F=-300380.911873 eV  dr2=5.51e-5  M=0.000 μB ∫|m|=0.316 μB
SCF iter  20: F=-300380.913403 eV  dr2=8.00e-11  M=0.000 μB ∫|m|=0.000 μB
SCF converged after 20 iterations
Magnetization: 0.0000 μB (312.0000 up, 312.0000 down)
Absolute magnetization: 0.0001 μB (∫|ρ↑−ρ↓|, with the PAW one-centre terms)
E sigma→0 (E₀):  -300380.913403 eV

Our DFT code, spin-polarised r²SCAN, polymorph S51, seeded moments: opposed 1 (some lines and columns)
Crystal: 64 atoms, lattice volume = 1265.231 Å³
Starting moments: Σ|m| = 64 μB on 64 of 64 sites
SCF iter   1: F=-300328.028960 eV  dr2=1.01e2  M=0.026 μB ∫|m|=12.225 μB
SCF iter   2: F=-300360.009080 eV  dr2=4.69e1  M=0.000 μB ∫|m|=9.325 μB
SCF iter  11: F=-300380.913121 eV  dr2=1.38e-4  M=0.000 μB ∫|m|=0.097 μB
SCF iter  20: F=-300380.913403 eV  dr2=7.08e-11  M=0.000 μB ∫|m|=0.000 μB
SCF converged after 20 iterations
Magnetization: 0.0000 μB (312.0000 up, 312.0000 down)
Absolute magnetization: 0.0001 μB (∫|ρ↑−ρ↓|, with the PAW one-centre terms)
E sigma→0 (E₀):  -300380.913403 eV

Our DFT code, spin-polarised r²SCAN, polymorph S51, seeded moments: opposed 2 (some lines and columns)
Crystal: 64 atoms, lattice volume = 1265.231 Å³
Starting moments: Σ|m| = 64 μB on 64 of 64 sites
SCF iter   1: F=-300320.732758 eV  dr2=1.08e2  M=-0.007 μB ∫|m|=11.944 μB
SCF iter   2: F=-300354.622370 eV  dr2=5.69e1  M=0.000 μB ∫|m|=8.999 μB
SCF iter  11: F=-300380.911098 eV  dr2=6.49e-5  M=0.000 μB ∫|m|=0.367 μB
SCF iter  21: F=-300380.913403 eV  dr2=2.89e-11  M=0.000 μB ∫|m|=0.000 μB
SCF converged after 21 iterations
Magnetization: 0.0000 μB (312.0000 up, 312.0000 down)
Absolute magnetization: 0.0001 μB (∫|ρ↑−ρ↓|, with the PAW one-centre terms)
E sigma→0 (E₀):  -300380.913403 eV

Our DFT code, spin-polarised r²SCAN, polymorph S6 (state S30), seeded moments: parallel (some lines and columns)
Crystal: 32 atoms, lattice volume = 631.670 Å³
Starting moments: Σ|m| = 32 μB on 32 of 32 sites
SCF iter   1: F=-150163.456806 eV  dr2=5.18e1  M=0.307 μB ∫|m|=5.223 μB
SCF iter   2: F=-150180.363416 eV  dr2=2.35e1  M=0.000 μB ∫|m|=3.901 μB
SCF iter  10: F=-150190.493047 eV  dr2=4.31e-5  M=0.000 μB ∫|m|=0.280 μB
SCF iter  19: F=-150190.495387 eV  dr2=7.99e-11  M=0.000 μB ∫|m|=0.000 μB
SCF converged after 19 iterations
Magnetization: 0.0000 μB (156.0000 up, 156.0000 down)
Absolute magnetization: 0.0001 μB (∫|ρ↑−ρ↓|, with the PAW one-centre terms)
E sigma→0 (E₀):  -150190.495387 eV

Our DFT code, spin-polarised r²SCAN, polymorph S6 (state S30), seeded moments: opposed 1 (some lines and columns)
Crystal: 32 atoms, lattice volume = 631.670 Å³
Starting moments: Σ|m| = 32 μB on 32 of 32 sites
SCF iter   1: F=-150163.966866 eV  dr2=5.07e1  M=0.000 μB ∫|m|=6.162 μB
SCF iter   2: F=-150179.844376 eV  dr2=2.37e1  M=0.000 μB ∫|m|=4.717 μB
SCF iter  11: F=-150190.495216 eV  dr2=7.53e-5  M=0.000 μB ∫|m|=0.057 μB
SCF iter  20: F=-150190.495387 eV  dr2=3.88e-11  M=0.000 μB ∫|m|=0.000 μB
SCF converged after 20 iterations
Magnetization: 0.0000 μB (156.0000 up, 156.0000 down)
Absolute magnetization: 0.0000 μB (∫|ρ↑−ρ↓|, with the PAW one-centre terms)
E sigma→0 (E₀):  -150190.495387 eV

Our DFT code, spin-polarised r²SCAN, polymorph S6 (state S30), seeded moments: opposed 2 (some lines and columns)
Crystal: 32 atoms, lattice volume = 631.670 Å³
Starting moments: Σ|m| = 32 μB on 32 of 32 sites
SCF iter   1: F=-150163.949161 eV  dr2=5.08e1  M=0.000 μB ∫|m|=5.907 μB
SCF iter   2: F=-150179.855711 eV  dr2=2.37e1  M=0.000 μB ∫|m|=4.501 μB
SCF iter  11: F=-150190.495253 eV  dr2=7.17e-5  M=0.000 μB ∫|m|=0.046 μB
SCF iter  20: F=-150190.495387 eV  dr2=3.77e-11  M=0.000 μB ∫|m|=0.000 μB
SCF converged after 20 iterations
Magnetization: 0.0000 μB (156.0000 up, 156.0000 down)
Absolute magnetization: 0.0000 μB (∫|ρ↑−ρ↓|, with the PAW one-centre terms)
E sigma→0 (E₀):  -150190.495387 eV

Our DFT code, spin-polarised r²SCAN, polymorph S60, seeded moments: parallel (some lines and columns)
Crystal: 48 atoms, lattice volume = 948.499 Å³
Starting moments: Σ|m| = 48 μB on 48 of 48 sites
SCF iter   1: F=-225240.212919 eV  dr2=8.24e1  M=1.078 μB ∫|m|=8.030 μB
SCF iter   2: F=-225271.090356 eV  dr2=3.44e1  M=0.000 μB ∫|m|=5.863 μB
SCF iter  11: F=-225285.683316 eV  dr2=1.19e-5  M=0.000 μB ∫|m|=0.156 μB
SCF iter  20: F=-225285.683819 eV  dr2=6.14e-12  M=0.000 μB ∫|m|=0.000 μB
SCF converged after 20 iterations
Magnetization: 0.0000 μB (234.0000 up, 234.0000 down)
Absolute magnetization: 0.0000 μB (∫|ρ↑−ρ↓|, with the PAW one-centre terms)
E sigma→0 (E₀):  -225285.683819 eV

Our DFT code, spin-polarised r²SCAN, polymorph S60, seeded moments: opposed 1 (some lines and columns)
Crystal: 48 atoms, lattice volume = 948.499 Å³
Starting moments: Σ|m| = 48 μB on 48 of 48 sites
SCF iter   1: F=-225246.700710 eV  dr2=7.49e1  M=-0.000 μB ∫|m|=9.106 μB
SCF iter   2: F=-225270.051580 eV  dr2=3.50e1  M=0.000 μB ∫|m|=6.970 μB
SCF iter  11: F=-225285.683573 eV  dr2=1.06e-4  M=0.000 μB ∫|m|=0.083 μB
SCF iter  20: F=-225285.683819 eV  dr2=6.03e-11  M=0.000 μB ∫|m|=0.000 μB
SCF converged after 20 iterations
Magnetization: 0.0000 μB (234.0000 up, 234.0000 down)
Absolute magnetization: 0.0001 μB (∫|ρ↑−ρ↓|, with the PAW one-centre terms)
E sigma→0 (E₀):  -225285.683819 eV

Our DFT code, spin-polarised r²SCAN, polymorph S60, seeded moments: opposed 2 (some lines and columns)
Crystal: 48 atoms, lattice volume = 948.499 Å³
Starting moments: Σ|m| = 48 μB on 48 of 48 sites
SCF iter   1: F=-225246.753143 eV  dr2=7.50e1  M=0.001 μB ∫|m|=8.783 μB
SCF iter   2: F=-225270.062072 eV  dr2=3.51e1  M=0.000 μB ∫|m|=6.706 μB
SCF iter  11: F=-225285.683596 eV  dr2=1.01e-4  M=0.000 μB ∫|m|=0.075 μB
SCF iter  20: F=-225285.683819 eV  dr2=6.39e-11  M=0.000 μB ∫|m|=0.000 μB
SCF converged after 20 iterations
Magnetization: 0.0000 μB (234.0000 up, 234.0000 down)
Absolute magnetization: 0.0001 μB (∫|ρ↑−ρ↓|, with the PAW one-centre terms)
E sigma→0 (E₀):  -225285.683819 eV
